# A search for the first reaction for F1-1: Sr3Sn2Mo7O28

Its self-consistent runs, the preliminary ones and those for corrections included. Energies and band edges depend on the cutoff and k-points, and different programs and functionals share no zero
| Program | Functional | Cutoff (eV) | Cell | Å³/atom | k-points | Energy (eV) | Pressure (GPa) | Largest force (eV/Å) |
| --- | --- | --- | --- | --- | --- | --- | --- | --- |
| VASP | r2scan+rvv10 (spin) | 500 | Mo8O24 | 13.628 | 8 | −418.47208 |  | 0.2303 |
| VASP | r2scan+rvv10 | 600 | Mo8O24 | 12.760 | 5 | −418.72739 | 0.097 | 0.0212 |
| VASP | r2scan+rvv10 | 600 | Mo8O24 | 12.760 | 20 | −418.75493 | 0.045 | 0.0512 |
| VASP | r2scan+rvv10 (spin) | 500 | Sn2O4 | 12.091 | 15 | −83.33456 |  | 0.0493 |
| VASP | r2scan+rvv10 | 600 | Sn2O4 | 12.034 | 12 | −83.33603 | −0.226 | 0.0032 |
| VASP | r2scan+rvv10 | 600 | Sn2O4 | 12.034 | 42 | −83.34061 | −0.148 | 0.0051 |
| VASP | r2scan+rvv10 (spin) | 500 | Sr2Mo2O8 | 14.609 | 14 | −172.21588 |  | 0.2178 |
| VASP | r2scan+rvv10 | 600 | Sr2Mo2O8 | 14.387 | 8 | −172.25520 | 0.133 | 0.0395 |
| VASP | r2scan+rvv10 | 600 | Sr2Mo2O8 | 14.387 | 44 | −172.25638 | 0.135 | 0.0398 |
| VASP | r2scan+rvv10 (spin) | 500 | Mo4O12 | 12.693 | 10 | −208.95015 |  | 0.0631 |
| VASP | r2scan+rvv10 | 600 | Mo4O12 | 12.359 | 8 | −208.99247 | −0.015 | 0.0135 |
| VASP | r2scan+rvv10 | 600 | Mo4O12 | 12.359 | 32 | −209.00027 | −0.042 | 0.0364 |
| VASP | r2scan+rvv10 (spin) | 500 | Mo1Pt15 | 15.326 | 8 | −794.40228 |  | 0.1048 |
| VASP | r2scan+rvv10 | 600 | Mo1Pt15 | 15.097 | 11 | −794.30005 | −0.015 | 0.0032 |
| VASP | r2scan+rvv10 (spin) | 500 | Mo1Pt15 | 15.097 | 18 | −794.41127 |  | 0.0709 |
| VASP | r2scan+rvv10 | 500 | Mo1Pt15 | 15.097 | 18 | −794.41126 |  | 0.0703 |
| VASP | r2scan+rvv10 | 600 | Mo1Pt15 | 15.097 | 30 | −794.50476 | 0.433 | 0.0746 |
| VASP | r2scan+rvv10 (spin) | 500 | Pt6O8 | 12.548 | 6 | −360.60448 |  | 0.0000 |
| VASP | r2scan+rvv10 (spin) | 600 | Pt6O8 | 12.405 | 8 | −360.89674 | 0.152 | 0.0000 |
| VASP | r2scan+rvv10 (spin) | 600 | Pt6O8 | 12.405 | 8 | −360.89674 | 0.155 | 0.0000 |
| VASP | r2scan+rvv10 (spin) | 500 | Pt6O8 | 12.405 | 10 | −360.72692 |  | 0.0000 |
| VASP | r2scan+rvv10 | 500 | Pt6O8 | 12.405 | 10 | −360.72693 |  | 0.0000 |
| VASP | r2scan+rvv10 (spin) | 500 | Pt6O8 | 12.405 | 19 | −360.72693 |  | 0.0001 |
| VASP | r2scan+rvv10 (spin) | 500 | Pt6O8 | 12.405 | 18 | −360.72683 |  | 0.0005 |
| VASP | r2scan+rvv10 | 600 | Pt6O8 | 12.405 | 19 | −360.83041 | 0.403 | 0.0000 |
